# A pull to the peak of the stress for F1-1: LuTiFeIrPt

Its self-consistent runs, the preliminary ones and those for corrections included. Energies and band edges depend on the cutoff and k-points, and different programs and functionals share no zero
| Program | Functional | Cutoff (eV) | Cell | Å³/atom | k-points | Energy (eV) | Pressure (GPa) | Largest force (eV/Å) |
| --- | --- | --- | --- | --- | --- | --- | --- | --- |
| Our DFT code | r2scan+rvv10 (spin) | 500 | Lu4Ti4Fe4Ir4Pt4 | 16.299 | 14 | −184853.00188 | 0.680 | 0.4108 |
| Our DFT code | r2scan+rvv10 (spin) | 500 | Lu4Ti4Fe4Ir4Pt4 | 16.249 | 40 | −184853.17774 | 0.004 | 0.0007 |
| Our DFT code | r2scan+rvv10 (spin) | 500 | Lu4Ti4Fe4Ir4Pt4 | 16.249 | 75 | −184853.17321 | 0.015 | 0.0032 |
| Our DFT code | r2scan+rvv10 (spin) | 500 | Lu4Ti4Fe4Ir4Pt4 | 16.320 | 60 | −184853.15988 | −0.909 | 0.0008 |
| Our DFT code | r2scan+rvv10 (spin) | 500 | Lu4Ti4Fe4Ir4Pt4 | 16.486 | 60 | −184853.12210 | −2.399 | 0.0002 |
| Our DFT code | r2scan+rvv10 (spin) | 500 | Lu4Ti4Fe4Ir4Pt4 | 16.481 | 60 | −184853.13096 | −2.441 | 0.0001 |
| Our DFT code | r2scan+rvv10 (spin) | 500 | Lu4Ti4Fe4Ir4Pt4 | 16.250 | 60 | −184853.16517 | −0.274 | 0.0017 |
| Our DFT code | r2scan+rvv10 (spin) | 500 | Lu4Ti4Fe4Ir4Pt4 | 16.252 | 60 | −184853.16516 | −0.294 | 0.0018 |
| Our DFT code | r2scan+rvv10 (spin) | 500 | Lu4Ti4Fe4Ir4Pt4 | 16.245 | 60 | −184852.99847 | −0.907 | 0.0013 |
| Our DFT code | r2scan+rvv10 (spin) | 500 | Lu4Ti4Fe4Ir4Pt4 | 16.353 | 60 | −184853.00353 | −1.908 | 0.0010 |
| Our DFT code | r2scan+rvv10 (spin) | 500 | Lu4Ti4Fe4Ir4Pt4 | 16.324 | 60 | −184853.00490 | −1.644 | 0.0010 |
| Our DFT code | r2scan+rvv10 (spin) | 500 | Lu4Ti4Fe4Ir4Pt4 | 16.388 | 60 | −184852.33896 | −2.343 | 0.0005 |
| Our DFT code | r2scan+rvv10 (spin) | 500 | Lu4Ti4Fe4Ir4Pt4 | 16.564 | 60 | −184852.37039 | −3.896 | 0.0040 |
| Our DFT code | r2scan+rvv10 (spin) | 500 | Lu4Ti4Fe4Ir4Pt4 | 16.549 | 60 | −184852.37114 | −3.766 | 0.0093 |
| Our DFT code | r2scan+rvv10 (spin) | 500 | Lu4Ti4Fe4Ir4Pt4 | 16.749 | 60 | −184851.29031 | −5.076 | 0.0010 |
| Our DFT code | r2scan+rvv10 (spin) | 500 | Lu4Ti4Fe4Ir4Pt4 | 16.835 | 60 | −184851.29383 | −5.838 | 0.0092 |
| Our DFT code | r2scan+rvv10 (spin) | 500 | Lu4Ti4Fe4Ir4Pt4 | 16.827 | 60 | −184851.29431 | −5.744 | 0.0084 |
| Our DFT code | r2scan+rvv10 (spin) | 500 | Lu4Ti4Fe4Ir4Pt4 | 17.085 | 60 | −184849.82498 | −7.037 | 0.0015 |
| Our DFT code | r2scan+rvv10 (spin) | 500 | Lu4Ti4Fe4Ir4Pt4 | 17.112 | 60 | −184849.82922 | −7.366 | 0.0100 |
| Our DFT code | r2scan+rvv10 (spin) | 500 | Lu4Ti4Fe4Ir4Pt4 | 17.376 | 60 | −184848.05965 | −8.073 | 0.0055 |
| Our DFT code | r2scan+rvv10 (spin) | 500 | Lu4Ti4Fe4Ir4Pt4 | 17.467 | 60 | −184848.06703 | −8.655 | 0.0051 |
| Our DFT code | r2scan+rvv10 (spin) | 500 | Lu4Ti4Fe4Ir4Pt4 | 17.807 | 60 | −184846.10381 | −9.196 | 0.0010 |
| Our DFT code | r2scan+rvv10 (spin) | 500 | Lu4Ti4Fe4Ir4Pt4 | 17.838 | 60 | −184846.10464 | −9.440 | 0.0088 |
| Our DFT code | r2scan+rvv10 (spin) | 500 | Lu4Ti4Fe4Ir4Pt4 | 18.197 | 60 | −184844.01591 | −9.688 | 0.0013 |
| Our DFT code | r2scan+rvv10 (spin) | 500 | Lu4Ti4Fe4Ir4Pt4 | 18.247 | 60 | −184844.01791 | −9.984 | 0.0025 |
| Our DFT code | r2scan+rvv10 (spin) | 500 | Lu4Ti4Fe4Ir4Pt4 | 18.646 | 60 | −184841.86901 | −10.026 | 0.0039 |
| Our DFT code | r2scan+rvv10 (spin) | 500 | Lu4Ti4Fe4Ir4Pt4 | 18.672 | 60 | −184841.86951 | −10.160 | 0.0078 |
| Our DFT code | r2scan+rvv10 (spin) | 500 | Lu4Ti4Fe4Ir4Pt4 | 19.088 | 60 | −184839.72366 | −9.948 | 0.0065 |
| Our DFT code | r2scan+rvv10 (spin) | 500 | Lu4Ti4Fe4Ir4Pt4 | 19.497 | 60 | −184837.62908 | −9.426 | 0.0082 |
| Our DFT code | r2scan+rvv10 (spin) | 500 | Lu4Ti4Fe4Ir4Pt4 | 19.566 | 60 | −184837.63211 | −9.793 | 0.0042 |
